# Excerpts of the DFT runs: In4TeCl16

Calculated with VASP (r²SCAN+rVV10).

The nominal charges in In4TeCl16 are In +3, Te +4 and Cl -1.

VASP, the last line of OSZICAR for every state that had DFT:
polymorph S8, state S8, 42 atoms: 1 F= -.46539685E+03 E0= -.46539685E+03  d E =-.540304E-13
    E0 / atoms = -465.39685 / 42 = -11.08088 eV
polymorph S1, state S1, 42 atoms: 1 F= -.46539377E+03 E0= -.46539377E+03  d E =-.317254E-12
    E0 / atoms = -465.39377 / 42 = -11.08080 eV
polymorph S5, state S5, 42 atoms: 1 F= -.46538784E+03 E0= -.46538784E+03  d E =-.434287E-15
    E0 / atoms = -465.38784 / 42 = -11.08066 eV
polymorph S3, state S3, 42 atoms: 1 F= -.46538503E+03 E0= -.46538503E+03  d E =-.763636E-11
    E0 / atoms = -465.38503 / 42 = -11.08060 eV
polymorph S2, state S2, 42 atoms: 1 F= -.46538497E+03 E0= -.46538497E+03  d E =-.376383E-19
    E0 / atoms = -465.38497 / 42 = -11.08059 eV
polymorph S6, state S6, 42 atoms: 1 F= -.46538401E+03 E0= -.46538401E+03  d E =-.153982E-13
    E0 / atoms = -465.38401 / 42 = -11.08057 eV
polymorph S4, state S4, 42 atoms: 1 F= -.46538222E+03 E0= -.46538222E+03  d E =-.477125E-22
    E0 / atoms = -465.38222 / 42 = -11.08053 eV
polymorph S7, state S7, 42 atoms: 1 F= -.46538075E+03 E0= -.46538075E+03  d E =-.973968E-14
    E0 / atoms = -465.38075 / 42 = -11.08049 eV
polymorph S17, state S17, 42 atoms: 1 F= -.46520416E+03 E0= -.46520416E+03  d E =-.690006E-14
    E0 / atoms = -465.20416 / 42 = -11.07629 eV
polymorph S157, state S157, 42 atoms: 1 F= -.46490669E+03 E0= -.46490669E+03  d E =-.140829E-16
    E0 / atoms = -464.90669 / 42 = -11.06921 eV
polymorph S245, state S245, 21 atoms: 1 F= -.23223189E+03 E0= -.23223189E+03  d E =-.287318E-15
    E0 / atoms = -232.23189 / 21 = -11.05866 eV
polymorph S220, state S220, 42 atoms: 1 F= -.46445809E+03 E0= -.46445809E+03  d E =-.543687E-23
    E0 / atoms = -464.45809 / 42 = -11.05853 eV
The same for the competing phases that are in no reaction up to 1200 K:
Cl2 (a lone molecule), 2 atoms: 1 F= -.11448262E+02 E0= -.11448262E+02  d E =-.978966E-17
    E0 / atoms = -11.44826 / 2 = -5.72413 eV
ClTe (a lone molecule), 2 atoms: 1 F= -.30063192E+02 E0= -.30063192E+02  d E =-.347674E-11  mag=     1.0000
    E0 / atoms = -30.06319 / 2 = -15.03160 eV

VASP's OSZICAR for state S8:
       N       E                     dE             d eps       ncg     rms          rms(c)
DAV:   1    -0.465714496787E+03   -0.46571E+03   -0.11554E+01  7160   0.395E+01    0.595E+00
DAV:   2    -0.465484530758E+03    0.22997E+00   -0.15882E+00  7656   0.196E+01    0.323E+00
DAV:   3    -0.465388506628E+03    0.96024E-01   -0.40249E-01  7704   0.715E+00    0.252E+00
DAV:   4    -0.465392510612E+03   -0.40040E-02   -0.14337E-01  7488   0.365E+00    0.180E+00
DAV:   5    -0.465394510672E+03   -0.20001E-02   -0.19395E-02  7784   0.181E+00    0.317E-01
DAV:   6    -0.465395329046E+03   -0.81837E-03   -0.51752E-03  7600   0.102E+00    0.173E-01
DAV:   7    -0.465395727387E+03   -0.39834E-03   -0.12022E-03  7888   0.300E-01    0.118E-01
DAV:   8    -0.465396197427E+03   -0.47004E-03   -0.22346E-04  6040   0.153E-01    0.411E-02
DAV:   9    -0.465396488333E+03   -0.29091E-03   -0.84453E-05  4200   0.121E-01    0.162E-02
DAV:  10    -0.465396681434E+03   -0.19310E-03   -0.18776E-04  5632   0.714E-02    0.155E-02
DAV:  11    -0.465396777268E+03   -0.95834E-04   -0.41525E-05  3992   0.726E-02    0.150E-02
DAV:  12    -0.465396821176E+03   -0.43908E-04   -0.40987E-05  3792   0.592E-02    0.108E-02
DAV:  13    -0.465396840249E+03   -0.19073E-04   -0.13081E-05  3408   0.632E-02    0.478E-03
DAV:  14    -0.465396852164E+03   -0.11915E-04   -0.38320E-05  3808   0.473E-02
   1 F= -.46539685E+03 E0= -.46539685E+03  d E =-.540304E-13

VASP's OUTCAR for state S8, positions and forces, with the atoms in the order Cl Cl Cl Cl Cl Cl Cl Cl Cl Cl Cl Cl Cl Cl Cl Cl Cl Cl Cl Cl Cl Cl Cl Cl Cl Cl Cl Cl Cl Cl Cl Cl In In In In In In In In Te Te:
 POSITION                                       TOTAL-FORCE (eV/Angst)
 -----------------------------------------------------------------------------------
     -4.32024     -7.03231     -1.38312        -0.008923      0.003096     -0.005853
     -4.06133     -5.40520     -4.58656        -0.011926     -0.008219     -0.006777
    -12.89537      2.07852     -5.28098         0.015090      0.002318     -0.005284
    -12.89664     -1.51771     -5.05304         0.008923      0.003096      0.005853
     -4.36614      0.14010     -1.33872        -0.008748     -0.005985     -0.003955
     -4.15161     -1.56179     -4.53511        -0.007344      0.008808     -0.003945
    -13.06527      3.95281     -1.90106         0.007344      0.008808      0.003945
    -12.85074     -5.37450     -5.09745         0.008748     -0.005985      0.003955
     -0.98517     -7.13795     -5.51466         0.001519     -0.014247      0.000456
    -15.99444      3.82416     -4.12371         0.001071      0.014506      0.000601
    -16.10735     -5.44685     -1.07075         0.003238     -0.006352     -0.007922
     -1.35530     -8.88785     -2.15376        -0.004291      0.005502      0.009493
    -10.29693     -5.39083     -0.71965        -0.004679     -0.006175     -0.004458
    -10.11524      0.15104     -3.88521        -0.004220     -0.006487     -0.004486
     -7.14429      2.07450     -2.70709         0.006339     -0.000135     -0.007384
     -6.87001     -7.04926     -5.75420         0.004849      0.005075      0.003086
     -4.32152     -3.43608     -1.15519        -0.015090      0.002318      0.005284
     -4.11988     -8.99550     -4.39970        -0.005930     -0.000705      0.008539
     -7.15678     -1.53097     -2.50427         0.004046      0.008028      0.006367
     -6.89574     -3.47933     -5.92621         0.003768     -0.000227     -0.007863
    -10.06010     -7.04557     -3.93190        -0.004046      0.008028     -0.006367
    -10.32115      2.03527     -0.50996        -0.003768     -0.000227      0.007863
    -13.09701     -3.48090     -2.03646         0.005930     -0.000705     -0.008539
    -13.15555      0.10941     -1.84961         0.011926     -0.008219      0.006777
     -7.10164     -5.36356     -2.55096         0.004220     -0.006487      0.004486
     -6.91995      0.12377     -5.71651         0.004679     -0.006175      0.004458
    -10.34688     -1.53466     -0.68197        -0.004849      0.005075     -0.003086
    -10.07259     -3.44010     -3.72908        -0.006339     -0.000135      0.007384
     -1.22244     -1.69044     -2.31246        -0.001071      0.014506     -0.000601
     -1.10953      0.06775     -5.36542        -0.003238     -0.006352      0.007922
    -15.86158     -3.37325     -4.28241         0.004291      0.005502     -0.009493
    -16.23171     -1.62334     -0.92151        -0.001519     -0.014247     -0.000456
     -5.83777     -5.29896     -0.35299        -0.000810     -0.002530     -0.003067
     -5.60664     -7.13156     -3.56088        -0.000132     -0.004618      0.001097
    -11.37911      0.21564     -6.08318         0.000810     -0.002530      0.003067
    -11.61025     -1.61696     -2.87528         0.000132     -0.004618     -0.001097
     -5.64301      0.21187     -3.52856         0.000687      0.001492     -0.000302
     -5.87531     -1.61138     -0.32094         0.000400      0.006503     -0.000866
    -11.34158     -7.12599     -6.11523        -0.000400      0.006503      0.000866
    -11.57387     -5.30273     -2.90761        -0.000687      0.001492      0.000302
      0.00000     -8.72120      0.00000         0.000000      0.005879     -0.000000
      0.24127     -0.10213     -3.20766         0.000000     -0.005176      0.000000
 -----------------------------------------------------------------------------------
    total drift:                                0.000009      0.000329     -0.000001
